# Inelastic neutron scattering: BaSrHgPbO4, polymorph S6

The nominal charges in BaSrHgPbO4 are Ba +2, Sr +2, Hg +2, Pb +2 and O -2.

Inelastic neutron scattering of polymorph S6: peaks of a powder's coherent one-phonon spectrum at 20 K, from the learned potential's phonons, averaged over Q from 2 to 10 1/Å
A peak is a bin, 1.08 meV wide, that stands over three combined standard errors above the dip between it and any higher one. The search starts after the first bin that lies wholly above 0.1 THz, and at most the ten highest are listed.
| Energy (meV) | THz | S (fm² per meV and atom) | Standard error of S over ten batches of directions |
| --- | --- | --- | --- |
| 6.0 | 1.44 | 0.3397 | ±0.0078 |
| 19.0 | 4.59 | 0.0471 | ±0.0015 |
| 21.1 | 5.11 | 0.0496 | ±0.0007 |
| 27.6 | 6.69 | 0.0881 | ±0.0024 |
| 30.9 | 7.47 | 0.1040 | ±0.0020 |
| 35.2 | 8.52 | 0.0992 | ±0.0018 |
| 37.4 | 9.05 | 0.0634 | ±0.0007 |
| 45.0 | 10.88 | 0.0459 | ±0.0009 |
| 49.3 | 11.93 | 0.0384 | ±0.0010 |
| 71.0 | 17.17 | 0.0401 | ±0.0013 |

Limits and warnings
The bars cover the sampling alone. Incoherent scattering, absorption, scattering by several phonons and the modes' widths are left out, as is which Q and E an instrument can reach.
No separate long-range electric term is added to the phonons, so the splitting of longitudinal from transverse optical modes is missing at Γ and rough near it.
Neutrons are strongly absorbed by natural Hg, and that absorption is left out.

Wall time and hardware
The phonons, the pair distributions and the neutron spectra together, in the learned potential, for S6 (64 atoms in the cell): 117 s on one H100 and 20 CPU cores, both shared with up to five other calculations.
